# More states and competing phases in DFT: Mn2Cu2Sn2O9

DFT here is VASP in r²SCAN+rVV10.

Mn3Cu3O8, as DFT relaxed it:
P4332; a 8.228, b 8.228, c 8.228, α 90.0, β 90.0, γ 90.0
Mn 12d 0.625 0.119 0.131
Cu 4b 0.125 0.875 0.375
Cu 8c 0.242 0.242 0.242
O 8c 0.867 0.867 0.867
O 24e 0.099 0.127 0.393
Mn has 6 O at 1.89–1.95 Å; Cu has 4 or 6 O at 1.96–2.09 Å.

The relaxation of Mn3Cu3O8 on the coarser k-mesh, printed by the script:
step   energy/eV  volume/Å³  force/(eV/Å)  pressure/GPa  cycles
   1  -591.47338    581.126        0.2886        -7.056      24
   2  -592.19485    563.827        0.1183        -2.236      14
   3  -592.23972    555.659        0.0503         0.588      15
   4  -592.24945    557.131        0.0162         0.497      16
   5  -592.23442    560.139        0.0259        -0.626      19
   6  -592.24354    558.487        0.0036        -0.472      15
   7   -592.2442    557.829        0.0036        -0.247      17
   8  -592.24971      557.1        0.0045         0.016      17

VASP's OSZICAR for Mn3Cu3O8, on the final 4×4×4 k-mesh:
       N       E                     dE             d eps       ncg     rms          rms(c)
DAV:   1     0.137261742720E+05    0.13726E+05   -0.23506E+05 15930   0.276E+03
DAV:   2     0.247198091456E+04   -0.11254E+05   -0.10578E+05 17850   0.117E+03
DAV:   3    -0.301159743944E+03   -0.27731E+04   -0.25668E+04 24780   0.696E+02
DAV:   4    -0.797390899352E+03   -0.49623E+03   -0.43834E+03 25920   0.345E+02
DAV:   5    -0.887404808692E+03   -0.90014E+02   -0.82254E+02 25455   0.195E+02
DAV:   6    -0.902277742538E+03   -0.14873E+02   -0.14097E+02 26385   0.594E+01    0.922E+01
DAV:   7    -0.599038162006E+03    0.30324E+03   -0.29228E+02 22890   0.183E+02    0.586E+01
DAV:   8    -0.604066362448E+03   -0.50282E+01   -0.16441E+02 24360   0.104E+02    0.726E+01
DAV:   9    -0.598624240547E+03    0.54421E+01   -0.53572E+01 25410   0.518E+01    0.490E+01
DAV:  10    -0.592437292770E+03    0.61869E+01   -0.66251E+00 24360   0.377E+01    0.294E+01
DAV:  11    -0.592302291539E+03    0.13500E+00   -0.14896E+01 25680   0.375E+01    0.179E+01
DAV:  12    -0.592342686251E+03   -0.40395E-01   -0.81434E+00 20985   0.261E+01    0.111E+01
DAV:  13    -0.592480414888E+03   -0.13773E+00   -0.21751E+00 21345   0.131E+01    0.780E+00
DAV:  14    -0.592222847180E+03    0.25757E+00   -0.11196E+00 23835   0.882E+00    0.432E+00
DAV:  15    -0.592333389803E+03   -0.11054E+00   -0.49506E-01 24300   0.637E+00    0.344E+00
DAV:  16    -0.592326763301E+03    0.66265E-02   -0.19322E-01 23340   0.498E+00    0.135E+00
DAV:  17    -0.592331431062E+03   -0.46678E-02   -0.37836E-02 25545   0.137E+00    0.846E-01
DAV:  18    -0.592331542742E+03   -0.11168E-03   -0.98742E-03 23670   0.112E+00    0.385E-01
DAV:  19    -0.592332899098E+03   -0.13564E-02   -0.84233E-03 25035   0.682E-01    0.399E-01
DAV:  20    -0.592332913698E+03   -0.14599E-04   -0.23289E-03 21405   0.390E-01    0.109E-01
DAV:  21    -0.592332983301E+03   -0.69604E-04   -0.68538E-04 19425   0.232E-01    0.121E-01
DAV:  22    -0.592332950341E+03    0.32960E-04   -0.32840E-04 19680   0.138E-01    0.398E-02
DAV:  23    -0.592332958776E+03   -0.84347E-05   -0.93208E-05 14400   0.641E-02
   1 F= -.59233296E+03 E0= -.59223924E+03  d E =-.187442E+00  mag=    32.0009

Mn5O8, as DFT relaxed it:
C2/m; a 10.305, b 5.717, c 4.855, α 90.0, β 109.7, γ 90.0
Mn 4i 0.722 0.000 0.660
Mn 4g 0.000 0.740 0.000
Mn 2c 0.000 0.000 0.500
O 4i 0.606 0.000 0.931
O 4i 0.604 0.500 0.911
O 8j 0.889 0.772 0.601
Mn has 6 O at 1.85–2.25 Å.

The relaxation of Mn5O8 on the coarser k-mesh, printed by the script:
step   energy/eV  volume/Å³  force/(eV/Å)  pressure/GPa  cycles
   1  -153.86702    135.583        0.1284        -1.443      18
   2  -153.87363    134.626        0.0147         0.039      13

VASP's OSZICAR for Mn5O8, on the final 5×5×5 k-mesh:
       N       E                     dE             d eps       ncg     rms          rms(c)
DAV:   1     0.368822431927E+04    0.36882E+04   -0.60619E+04 17004   0.295E+03
DAV:   2     0.583217385009E+03   -0.31050E+04   -0.29554E+04 16718   0.126E+03
DAV:   3    -0.787285102171E+02   -0.66195E+03   -0.61134E+03 23732   0.779E+02
DAV:   4    -0.210978853109E+03   -0.13225E+03   -0.11495E+03 25032   0.370E+02
DAV:   5    -0.232477031332E+03   -0.21498E+02   -0.20146E+02 24296   0.180E+02
DAV:   6    -0.235449774280E+03   -0.29727E+01   -0.28250E+01 25360   0.485E+01    0.426E+01
DAV:   7    -0.156639726105E+03    0.78810E+02   -0.78769E+01 22144   0.175E+02    0.178E+01
DAV:   8    -0.153434111415E+03    0.32056E+01   -0.37840E+01 24104   0.993E+01    0.110E+01
DAV:   9    -0.153871151892E+03   -0.43704E+00   -0.29495E+00 23456   0.454E+01    0.689E+00
DAV:  10    -0.153886777079E+03   -0.15625E-01   -0.80643E-01 24288   0.267E+01    0.474E+00
DAV:  11    -0.153844290447E+03    0.42487E-01   -0.40756E-01 21000   0.213E+01    0.235E+00
DAV:  12    -0.153870895486E+03   -0.26605E-01   -0.14686E-01 24200   0.528E+00    0.795E-01
DAV:  13    -0.153873002722E+03   -0.21072E-02   -0.21265E-02 23072   0.395E+00    0.383E-01
DAV:  14    -0.153873726506E+03   -0.72378E-03   -0.10861E-02 24360   0.123E+00    0.154E-01
DAV:  15    -0.153873776185E+03   -0.49678E-04   -0.92853E-04 21656   0.537E-01    0.118E-01
DAV:  16    -0.153873751047E+03    0.25137E-04   -0.72556E-04 23984   0.434E-01    0.316E-02
DAV:  17    -0.153873741946E+03    0.91014E-05   -0.65898E-05 22408   0.164E-01    0.141E-02
DAV:  18    -0.153873741202E+03    0.74368E-06   -0.42522E-06  9936   0.596E-02
   1 F= -.15387374E+03 E0= -.15387374E+03  d E =-.411393E-32  mag=    19.0001

Mn15SnO24, as DFT relaxed it:
R-3; a 13.420, b 13.420, c 8.178, α 90.0, β 90.0, γ 120.0
Mn 18f 0.575 0.898 0.642
Mn 18f 0.441 0.844 0.306
Mn 9e 0.667 0.833 0.333
Sn 3a 0.000 0.000 0.000
O 18f 0.818 0.401 0.462
O 18f 0.451 0.836 0.067
O 18f 0.974 0.465 0.236
O 18f 0.003 0.273 0.295
Mn has 6 O at 1.89–2.28 Å; Sn has 6 O at 2.06 Å.

The relaxation of Mn15SnO24 on the coarser k-mesh, printed by the script:
step   energy/eV  volume/Å³  force/(eV/Å)  pressure/GPa  cycles
   1  -487.84587    426.116        0.1338        -0.895      21
   2   -487.8723    424.557        0.0544         0.094      14
   3  -487.87399    424.562        0.0411         0.091      13
   4  -487.87433    424.692        0.0256         0.182      12
   5  -487.87466    425.158        0.0158        -0.033      12

VASP's OSZICAR for Mn15SnO24, on the final 5×5×5 k-mesh:
       N       E                     dE             d eps       ncg     rms          rms(c)
DAV:   1     0.133454513474E+05    0.13345E+05   -0.15256E+05 36544   0.481E+03
DAV:   2     0.367376323448E+04   -0.96717E+04   -0.88914E+04 29496   0.145E+03
DAV:   3     0.444660523345E+03   -0.32291E+04   -0.29843E+04 38872   0.972E+02
DAV:   4    -0.396390439503E+03   -0.84105E+03   -0.71577E+03 44936   0.618E+02
DAV:   5    -0.652315506731E+03   -0.25593E+03   -0.22527E+03 44696   0.402E+02
DAV:   6    -0.717566435657E+03   -0.65251E+02   -0.60266E+02 47104   0.221E+02    0.738E+01
DAV:   7    -0.494898604456E+03    0.22267E+03   -0.29917E+02 44544   0.200E+02    0.388E+01
DAV:   8    -0.485250404883E+03    0.96482E+01   -0.10303E+02 47088   0.960E+01    0.222E+01
DAV:   9    -0.487488310774E+03   -0.22379E+01   -0.17051E+01 43320   0.563E+01    0.164E+01
DAV:  10    -0.487680776989E+03   -0.19247E+00   -0.34958E+00 40632   0.260E+01    0.113E+01
DAV:  11    -0.487812771262E+03   -0.13199E+00   -0.38488E+00 42920   0.167E+01    0.478E+00
DAV:  12    -0.487909514623E+03   -0.96743E-01   -0.72729E-01 41808   0.117E+01    0.250E+00
DAV:  13    -0.487910646506E+03   -0.11319E-02   -0.99759E-02 46240   0.281E+00    0.213E+00
DAV:  14    -0.487910097716E+03    0.54879E-03   -0.79564E-03 44984   0.848E-01    0.195E+00
DAV:  15    -0.487896356795E+03    0.13741E-01   -0.47253E-02 44768   0.183E+00    0.753E-01
DAV:  16    -0.487896705027E+03   -0.34823E-03   -0.17808E-02 39928   0.175E+00    0.253E-01
DAV:  17    -0.487897181550E+03   -0.47652E-03   -0.31326E-03 46472   0.487E-01    0.155E-01
DAV:  18    -0.487897198226E+03   -0.16675E-04   -0.69272E-04 44000   0.240E-01    0.728E-02
DAV:  19    -0.487897298522E+03   -0.10030E-03   -0.25568E-04 36016   0.164E-01    0.289E-02
DAV:  20    -0.487897346562E+03   -0.48040E-04   -0.27906E-05 20088   0.616E-02    0.148E-02
DAV:  21    -0.487897358922E+03   -0.12360E-04   -0.12704E-05 16344   0.490E-02    0.827E-03
DAV:  22    -0.487897355337E+03    0.35844E-05   -0.78218E-06 15552   0.348E-02
   1 F= -.48789736E+03 E0= -.48787632E+03  d E =-.420721E-01  mag=    61.0000

Mn2CuO4, as DFT relaxed it:
Imma; a 5.721, b 5.746, c 8.746, α 90.0, β 90.0, γ 90.0
Mn 4b 0.500 0.500 0.000
Mn 4c 0.750 0.750 0.750
Cu 4e 0.000 0.250 0.884
O 8h 0.500 0.973 0.749
O 8i 0.774 0.750 0.527
Mn has 6 O at 1.92–2.20 Å; Cu has 4 O at 1.97–2.01 Å.

The relaxation of Mn2CuO4 on the coarser k-mesh, printed by the script:
step   energy/eV  volume/Å³  force/(eV/Å)  pressure/GPa  cycles
   1  -156.24458     144.75        0.1861        -1.454      22
   2  -156.25331     143.56        0.2321         0.248      12
   3  -156.21611    142.762         0.286         1.001      14
   4  -156.22487    143.478        0.3159         0.035      17
   5  -156.26066    143.878        0.1228        -0.464      15
   6  -156.26892    143.513        0.0621         0.314      13
   7  -156.26998    143.731        0.0104        -0.027      15

VASP's OSZICAR for Mn2CuO4, on the final 7×7×8 k-mesh:
       N       E                     dE             d eps       ncg     rms          rms(c)
DAV:   1     0.344920381652E+04    0.34492E+04   -0.65860E+04 88290   0.285E+03
DAV:   2     0.503004718880E+03   -0.29462E+04   -0.28087E+04 91324   0.118E+03
DAV:   3    -0.125879531593E+03   -0.62888E+03   -0.57705E+03128592   0.687E+02
DAV:   4    -0.222274076033E+03   -0.96395E+02   -0.86723E+02134302   0.291E+02
DAV:   5    -0.234978164899E+03   -0.12704E+02   -0.11890E+02133776   0.114E+02
DAV:   6    -0.236758395739E+03   -0.17802E+01   -0.16865E+01134432   0.389E+01    0.441E+01
DAV:   7    -0.156851566746E+03    0.79907E+02   -0.92161E+01115960   0.176E+02    0.191E+01
DAV:   8    -0.155781860310E+03    0.10697E+01   -0.24759E+01128592   0.709E+01    0.145E+01
DAV:   9    -0.156217242027E+03   -0.43538E+00   -0.36515E+00118472   0.353E+01    0.958E+00
DAV:  10    -0.156223187051E+03   -0.59450E-02   -0.74599E-01131328   0.158E+01    0.555E+00
DAV:  11    -0.156255626261E+03   -0.32439E-01   -0.29234E-01108656   0.155E+01    0.375E+00
DAV:  12    -0.156287858816E+03   -0.32233E-01   -0.30011E-01126240   0.117E+01    0.206E+00
DAV:  13    -0.156270480302E+03    0.17379E-01   -0.75678E-02126536   0.726E+00    0.552E-01
DAV:  14    -0.156270111989E+03    0.36831E-03   -0.10806E-02134456   0.131E+00    0.407E-01
DAV:  15    -0.156270696915E+03   -0.58493E-03   -0.70157E-03126104   0.954E-01    0.144E-01
DAV:  16    -0.156271125638E+03   -0.42872E-03   -0.96448E-04126368   0.884E-01    0.131E-01
DAV:  17    -0.156271117692E+03    0.79457E-05   -0.24633E-04129272   0.231E-01    0.887E-02
DAV:  18    -0.156271105214E+03    0.12478E-04   -0.26046E-04125752   0.318E-01    0.231E-02
DAV:  19    -0.156271108886E+03   -0.36716E-05   -0.28629E-05 90280   0.853E-02
   1 F= -.15627111E+03 E0= -.15627017E+03  d E =-.187472E-02  mag=    13.9999

Further known sources of error: the choice of spin order or orbital filling.
